# The study of self-trapping for F1-1: Si3SnGeO9

Its other runs
| Program | Run | Functional | Cutoff or basis | Atoms | k-mesh | Energy (eV) | Levels round the gap (eV) |
| --- | --- | --- | --- | --- | --- | --- | --- |
| VASP | supercell | pbesol | 300 eV | 112 | one point | −842.95170 | 2.314 2.322 5.045 5.466 |
| VASP | supercell | r2scan+rvv10 | 420 eV | 112 | one point | −1209.26748 | 2.184 2.186 5.587 5.947 |
| VASP | supercell distorted for a carrier | pbesol | 300 eV | 112 | one point | −841.40920 | 2.301 2.489 2.966 5.066 |
| VASP | supercell distorted for a carrier | pbesol | 300 eV | 112 | one point | −841.45808 | 2.279 2.443 3.012 5.033 |
| VASP | supercell distorted for a carrier | pbesol | 300 eV | 112 | one point | −841.46811 | 2.259 2.451 3.100 5.136 |
| VASP | supercell distorted for a carrier | pbesol | 300 eV | 112 | one point | −841.93433 | 2.359 2.537 3.943 4.741 |
| VASP | supercell distorted for a carrier | pbesol | 300 eV | 112 | one point | −842.57108 | 2.323 2.366 4.518 4.987 |
| VASP | supercell distorted for a carrier | pbesol | 300 eV | 112 | one point | −841.44046 | 2.283 2.447 2.998 5.009 |
| VASP | supercell distorted for a carrier | pbesol | 300 eV | 112 | one point | −841.46083 | 2.283 2.435 3.018 5.050 |
| VASP | supercell distorted for a carrier | r2scan+rvv10 | 420 eV | 112 | one point | −1207.40629 | 2.179 2.353 3.102 5.583 |
| VASP | supercell distorted for a carrier | r2scan+rvv10 | 420 eV | 112 | one point | −1207.34639 | 2.206 2.386 3.119 5.656 |
| VASP | supercell | pbesol | 300 eV | 112 | one point | −842.94714 | 2.323 2.326 5.043 5.467 |
| VASP | supercell | pbesol | 300 eV | 112 | one point | −842.94608 | 2.306 2.344 5.045 5.470 |
| VASP | supercell distorted for a carrier | pbesol | 300 eV | 112 | one point | −842.10966 | 2.308 2.439 4.160 4.812 |
| VASP | supercell distorted for a carrier | r2scan+rvv10 | 420 eV | 112 | one point | −1208.26151 | 2.170 2.343 4.617 5.326 |
